# A molecule's splitting by DFT for S13: Ba4Ti3Si3

Its self-consistent runs, the preliminary ones and those for corrections included. Energies and band edges depend on the cutoff and k-points, and different programs and functionals share no zero. A gap that is reported also takes in k-points off these meshes
| Program | Functional | Cutoff (eV) | Cell | Å³/atom | k-points | Energy (eV) | Band edges on its mesh (eV) | Pressure (GPa) | Largest force (eV/Å) |
| --- | --- | --- | --- | --- | --- | --- | --- | --- | --- |
| Our DFT code | r2scan | 500 | Ba24Ti18Si18 | 30.989 | 4 | −199750.46748 |  | 0.493 | 0.0555 |
| Our DFT code | r2scan | 500 | Ba24Ti18Si18 | 31.687 | 16 | −199750.47955 |  | 0.000 | 0.0011 |
| Our DFT code | r2scan | 500 | Ba24Ti18Si18 | 31.687 | 26 | −199750.48209 |  | 0.002 | 0.0052 |
| Our DFT code | r2scan | 500 | Ba24Si18Ti18 | 51.952 | 8 | −199747.20763 |  | 0.016 | 0.2007 |
| Our DFT code | r2scan | 500 | Ba24Si18Ti18 | 51.952 | 8 | −199747.21174 |  | −0.004 | 0.2008 |
| Our DFT code | r2scan | 500 | Ba24Si18Ti18 | 51.952 | 8 | −199747.22608 |  | 0.001 | 0.1672 |
| Our DFT code | r2scan | 500 | N2 | 975.000 | 1 | −769.62410 | −10.6329 −1.5162 | 0.000 | 0.0026 |
| Our DFT code | r2scan | 500 | Ba24Si18Ti18N2 | 50.276 | 6 | −200519.12940 |  | −0.034 | 0.5513 |
| Our DFT code | r2scan | 500 | Ba24Si18Ti18 | 51.952 | 6 | −199747.22500 |  | −0.003 | 0.1977 |
| Our DFT code | r2scan | 500 | Ba24Si18Ti18N2 | 50.276 | 6 | −200519.04285 |  | −0.050 | 0.5309 |
| Our DFT code | r2scan | 500 | Ba24Si18Ti18N2 | 50.276 | 6 | −200518.84339 |  | −0.017 | 0.4865 |
| Our DFT code | r2scan | 500 | Ba24Si18Ti18N2 | 50.276 | 6 | −200518.65963 |  | −0.028 | 0.5331 |
| Our DFT code | r2scan | 500 | Ba24Si18Ti18N2 | 50.276 | 6 | −200519.17030 |  | 0.021 | 0.3478 |
| Our DFT code | r2scan | 500 | Ba24Si18Ti18N2 | 50.276 | 6 | −200519.17181 |  | 0.012 | 0.3437 |
| Our DFT code | r2scan | 500 | Ba24Si18Ti18N2 | 50.276 | 6 | −200519.34542 |  | 0.057 | 1.7242 |
| Our DFT code | r2scan | 500 | Ba24Si18Ti18N2 | 50.276 | 6 | −200519.08742 |  | 0.002 | 0.4431 |
| Our DFT code | r2scan | 500 | Ba24Si18Ti18N2 | 50.276 | 6 | −200519.08870 |  | −0.007 | 0.4263 |
| Our DFT code | r2scan | 500 | Ba24Si18Ti18N2 | 50.276 | 6 | −200519.26121 |  | 0.036 | 1.7153 |
| Our DFT code | r2scan | 500 | Ba24Si18Ti18N2 | 50.276 | 6 | −200516.86267 |  | −0.022 | 0.8735 |
| Our DFT code | r2scan | 500 | Ba24Si18Ti18N2 | 50.276 | 6 | −200516.85606 |  | 0.001 | 0.5004 |
| Our DFT code | r2scan | 500 | Ba24Si18Ti18N2 | 50.276 | 6 | −200516.98285 |  | −0.034 | 0.2388 |
| Our DFT code | r2scan | 500 | Ba24Si18Ti18N2 | 50.276 | 6 | −200516.96952 |  | −0.014 | 0.3110 |
| Our DFT code | r2scan | 500 | Ba24Si18Ti18N2 | 50.276 | 6 | −200516.99662 |  | −0.044 | 0.3525 |
| Our DFT code | r2scan | 500 | Ba24Si18Ti18N2 | 50.276 | 6 | −200517.13600 |  | −0.038 | 0.2958 |
| Our DFT code | r2scan | 500 | Ba24Si18Ti18N2 | 50.276 | 6 | −200517.43221 |  | −0.047 | 0.4423 |
| Our DFT code | r2scan | 500 | Ba24Si18Ti18N2 | 50.276 | 6 | −200517.54576 |  | −0.039 | 0.6350 |
| Our DFT code | r2scan | 500 | Ba24Si18Ti18N2 | 50.276 | 6 | −200517.74159 |  | −0.028 | 0.3045 |
| Our DFT code | r2scan | 500 | Ba24Si18Ti18N2 | 50.276 | 6 | −200518.27541 |  | −0.084 | 0.8246 |
| Our DFT code | r2scan | 500 | Ba24Si18Ti18N2 | 50.276 | 6 | −200518.78396 |  | 0.038 | 0.3291 |
| Our DFT code | r2scan | 500 | Ba24Si18Ti18N2 | 50.276 | 6 | −200518.50892 |  | 0.067 | 0.7378 |
| Our DFT code | r2scan | 500 | Ba24Si18Ti18N2 | 50.276 | 6 | −200518.47141 |  | −0.100 | 0.7635 |
| Our DFT code | r2scan | 500 | Ba24Si18Ti18N2 | 50.276 | 6 | −200519.30294 |  | −0.028 | 0.5234 |
| Our DFT code | r2scan | 500 | Ba24Si18Ti18N2 | 50.276 | 6 | −200519.19625 |  | −0.030 | 0.4349 |
| Our DFT code | r2scan | 500 | Ba24Si18Ti18N2 | 50.276 | 6 | −200519.21031 |  | −0.039 | 0.5190 |
| Our DFT code | r2scan | 500 | Ba24Si18Ti18N2 | 50.276 | 6 | −200518.81391 |  | −0.000 | 0.6034 |
| Our DFT code | r2scan | 500 | Ba24Si18Ti18N2 | 50.276 | 6 | −200519.36204 |  | 0.001 | 0.4772 |
| Our DFT code | r2scan | 500 | Ba24Si18Ti18N2 | 50.276 | 6 | −200519.26862 |  | −0.011 | 0.5123 |
| Our DFT code | r2scan | 500 | Ba24Si18Ti18N2 | 50.276 | 6 | −200520.97120 |  | 0.036 | 0.5427 |
| Our DFT code | r2scan | 500 | Ba24Si18Ti18N2 | 50.276 | 14 | −200519.15671 |  | 0.013 | 0.3396 |
| Our DFT code | r2scan | 500 | Ba24Si18Ti18 | 51.952 | 14 | −199747.21066 |  | −0.005 | 0.2012 |
| Our DFT code | r2scan | 500 | Ba24Si18Ti18 | 51.952 | 6 | −199747.22471 |  | −0.004 | 0.1977 |
| Our DFT code | r2scan | 500 | Ba24Si18Ti18N2 | 50.276 | 14 | −200519.34590 |  | 0.002 | 0.4728 |
| Our DFT code | r2scan | 500 | Ba24Si18Ti18 | 51.952 | 6 | −199747.22437 |  | −0.001 | 0.1976 |
| Our DFT code | r2scan | 500 | Ba24Si18Ti18N2 | 50.276 | 14 | −200520.95807 |  | 0.038 | 0.5426 |

Further known sources of error: the slab's atoms that were held still.
